# An interface by DFT for Ti: Li20Zr2Ti

Its self-consistent runs, the preliminary ones and those for corrections included. Energies and band edges depend on the cutoff and k-points, and different programs and functionals share no zero
| Program | Functional | Cutoff (eV) | Cell | Å³/atom | k-points | Energy (eV) | Pressure (GPa) | Largest force (eV/Å) |
| --- | --- | --- | --- | --- | --- | --- | --- | --- |
| Our DFT code | r2scan | 500 | Ti2 | 17.165 | 30 | −5008.74403 | 1.030 | 0.0000 |
| Our DFT code | r2scan | 500 | Ti2 | 17.304 | 198 | −5008.74050 | −0.002 | 0.0000 |
| Our DFT code | r2scan | 500 | Ti2 | 17.305 | 448 | −5008.74034 | 0.001 | 0.0000 |
| Our DFT code | r2scan | 500 | Li1 | 20.532 | 29 | −205.11990 | 0.369 | 0.0000 |
| Our DFT code | r2scan | 500 | Li1 | 21.052 | 165 | −205.13232 | −0.018 | 0.0000 |
| Our DFT code | r2scan | 500 | Li1 | 21.027 | 165 | −205.13233 | −0.002 | 0.0000 |
| Our DFT code | r2scan | 500 | Li1 | 21.016 | 328 | −205.13403 | −0.000 | 0.0000 |
| Our DFT code | r2scan | 500 | Ti16 | 39.576 | 27 | −40062.72402 | −1.101 | 0.0101 |
| Our DFT code | r2scan | 500 | Ti16 | 39.576 | 58 | −40062.72431 | −1.101 | 0.0097 |
| Our DFT code | r2scan | 500 | Ti2 | 17.305 | 2852 | −5008.74002 | 0.024 | 0.0002 |
| Our DFT code | r2scan | 500 | Li5 | 40.850 | 43 | −1025.11960 | 0.132 | 0.0048 |
| Our DFT code | r2scan | 500 | Li5 | 40.850 | 91 | −1025.13138 | 0.128 | 0.0183 |
| Our DFT code | r2scan | 500 | Li1 | 21.016 | 2314 | −205.13386 | −0.000 | 0.0000 |
| Our DFT code | r2scan | 500 | Li5 | 41.739 | 74 | −1025.12109 | −0.014 | 0.0065 |
| Our DFT code | r2scan | 500 | Ti32Li30 | 30.542 | 11 | −86281.91538 | −0.350 | 0.0683 |
| Our DFT code | r2scan | 500 | Ti32Li30 | 30.542 | 26 | −86281.95247 | −0.354 | 0.0691 |
| Our DFT code | r2scan | 500 | Ti32 | 59.175 | 26 | −80125.44706 | −0.736 | 0.0091 |
| Our DFT code | r2scan | 500 | Li30 | 63.120 | 26 | −6150.78166 | −0.010 | 0.0140 |
| Our DFT code | r2scan | 500 | Li30 | 63.120 | 11 | −6150.54897 | 0.141 | 0.0016 |
| Our DFT code | r2scan | 500 | Li30 | 63.120 | 11 | −6150.67916 | −0.008 | 0.0100 |
